# A swap for F1-1: Na15TaVSbO15

Its self-consistent runs, the preliminary ones and those for corrections included. Energies and band edges depend on the cutoff and k-points, and different programs and functionals share no zero. A gap that is reported also takes in k-points off these meshes
| Program | Functional | Cutoff (eV) | Cell | Å³/atom | k-points | Energy (eV) | Band edges on its mesh (eV) | Pressure (GPa) | Largest force (eV/Å) |
| --- | --- | --- | --- | --- | --- | --- | --- | --- | --- |
| Our DFT code | r2scan+rvv10 | 500 | Na15Ta1V1Sb1O15 | 13.297 | 10 | −50229.11358 | 4.9079 7.3909 | 0.198 | 0.1117 |
| Our DFT code | r2scan+rvv10 | 500 | Na15Ta1V1Sb1O15 | 13.364 | 10 | −50229.11676 | 4.8647 7.3362 | −0.005 | 0.0059 |
| Our DFT code | r2scan+rvv10 | 500 | Na15Ta1V1Sb1O15 | 13.364 | 32 | −50229.11684 | 4.8653 7.3362 | −0.005 | 0.0058 |
| Our DFT code | r2scan+rvv10 | 500 | Na60Sb4Ta4V4O60 | 13.364 | 2 | −200916.20358 | 4.8703 7.1531 | 0.005 | 0.0163 |
| Our DFT code | r2scan+rvv10 (spin) | 500 | Na60Sb4Ta4V4O60 | 13.364 | 2 | −200916.20358 | 4.8703 7.1531 | 0.005 | 0.0163 |
| Our DFT code | r2scan+rvv10 | 500 | Na60V4Ta4Sb4O60 | 13.364 | 2 | −200914.97859 | 5.0124 7.2615 | 0.022 | 0.0111 |
| Our DFT code | r2scan+rvv10 (spin) | 500 | Na60V4Ta4Sb4O60 | 13.364 | 2 | −200914.97859 | 5.0124 7.2615 | 0.022 | 0.0111 |
| Our DFT code | r2scan+rvv10 | 500 | Na60V4Ta4Sb4O60 | 13.364 | 2 | −200914.98943 | 5.0556 7.2716 | 0.019 | 0.0086 |
| Our DFT code | r2scan+rvv10 (spin) | 500 | Na60V4Ta4Sb4O60 | 13.364 | 2 | −200914.98943 | 5.0556 7.2716 | 0.019 | 0.0086 |
| Our DFT code | r2scan+rvv10 | 500 | Na15Ta1V1Sb1O15 | 13.364 | 17 | −50229.11678 | 4.8604 7.3362 | −0.005 | 0.0059 |
| Our DFT code | r2scan+rvv10 | 500 | Na15Ta1V1Sb1O15 | 13.364 | 10 | −50229.11676 | 4.8647 7.3362 |  |  |
| Our DFT code | r2scan+rvv10 | 500 | Na15Ta1V1Sb1O15 | 13.364 | 6 | −50229.11603 | 4.8583 7.3362 | −0.005 | 0.0055 |
| Our DFT code | r2scan+rvv10 | 500 | Na60Sb4Ta4V4O60 | 13.364 | 6 | −200916.20699 | 4.8719 7.1532 | 0.005 | 0.0165 |
| Our DFT code | r2scan+rvv10 | 500 | Na60Ta4V4Sb4O60 | 13.364 | 2 | −200916.46409 | 4.8586 7.3366 | −0.000 | 0.0080 |
